# Thermodynamic integration for Zn8Cu5: Zn4Cu5Si2

Its self-consistent runs, the preliminary ones and those for corrections included. Energies and band edges depend on the cutoff and k-points, and different programs and functionals share no zero
| Program | Functional | Cutoff (eV) | Cell | Å³/atom | k-points | Energy (eV) | Pressure (GPa) | Largest force (eV/Å) |
| --- | --- | --- | --- | --- | --- | --- | --- | --- |
| VASP | r2scan+rvv10 | 600 | Cu10Zn16 | 12.672 | 16 | −244.63634 | −0.337 | 0.0350 |
| VASP | r2scan+rvv10 | 600 | Cu10Zn16 | 13.268 | 36 | −240.55452 | 1.171 | 2.1437 |
| VASP | r2scan+rvv10 | 600 | Cu20Zn32 | 13.721 | 20 | −478.56681 | −0.035 | 2.5897 |
| VASP | r2scan+rvv10 | 600 | Cu20Zn32 | 14.567 | 20 | −470.30942 | −1.044 | 5.0877 |
| VASP | r2scan+rvv10 | 600 | Cu10Zn16 | 12.852 | 36 | −243.26317 | 0.317 | 1.1406 |
| VASP | r2scan+rvv10 | 600 | Cu20Zn32 | 16.216 | 20 | −464.76005 | −3.729 | 3.6309 |
| VASP | r2scan+rvv10 | 600 | Cu20Zn32 | 14.885 | 20 | −468.95371 | −0.213 | 2.4110 |
| VASP | r2scan+rvv10 | 600 | Cu10Zn16 | 13.567 | 36 | −241.15055 | −2.495 | 1.8829 |
| VASP | r2scan+rvv10 | 600 | Cu20Zn32 | 13.207 | 20 | −483.87909 | −0.512 | 2.3234 |
| VASP | r2scan+rvv10 | 600 | Cu20Zn32 | 14.949 | 20 | −470.97061 | −2.378 | 3.5880 |
| VASP | r2scan+rvv10 | 600 | Cu10Zn16 | 13.200 | 36 | −241.92129 | −0.853 | 1.6575 |
| VASP | r2scan+rvv10 | 600 | Cu20Zn32 | 12.970 | 20 | −486.81561 | −1.199 | 1.3330 |
| VASP | r2scan+rvv10 | 600 | Cu20Zn32 | 12.930 | 20 | −485.78609 | 0.341 | 1.6515 |
| VASP | r2scan+rvv10 | 600 | Cu10Zn16 | 16.556 | 36 | −231.50439 | −3.342 | 2.6710 |
